# Raman spectrum: RbXeF3, polymorph S11

The nominal charges in RbXeF3 are Rb +1, Xe +2 and F -1.

Settings, polymorph S11 of RbXeF3
Our DFT code, 500 eV, 0 K, no spin or spin–orbit coupling; structure and forces: r²SCAN+rVV10; field response: r²SCAN
error bars cover: for a frequency the k-mesh, cutoff, step and force noise, and for areas the k-mesh where a test is given; never the functional's error or temperature
not calculated: resonance, line widths, overtones, longitudinal lines

Strongest Raman lines of a powder at 532 nm and 300 K, with resonance left out, polymorph S11 of RbXeF3 (15 allowed)
cm⁻¹   symmetry  activity seen (Å⁴/amu per primitive cell)  relative area  depolarisation  kinetic energy; motion
487.5  Ag        503                                        100            0.12            F 98%; stretches Xe–F symmetrically
149.6  Ag        28.3                                       35             0.75            F 96%; turns XeF₂ groups
90.7   Ag        10.5                                       31             0.73            F 79%, Rb 18%; turns XeF₂ groups
484.2  Ag        62.7                                       13             0.17            F 79%, Xe 21%; stretches Xe–F out of phase
54.4   Ag        1.40                                       11             0.75            Xe 66%, F 24%; shifts XeF₂ groups
95.0   Ag        3.21                                       9              0.72            Rb 65%, F 29%
backscattering efficiency of the strongest: 344 × 10⁻⁹ per cm and steradian
error bar of the strongest areas, from the program's estimate: ± 1%
laser: 2.33 eV; gap on the k-mesh: 2.33 eV (direct 2.57 eV) in r²SCAN+rVV10, 2.33 eV in r²SCAN on the mesh of the field's run, 3.75 eV in HSE06 on its own mesh

Wall time and hardware
Our DFT code, r²SCAN, the Raman tensors by third-order perturbation theory: 10 atoms (P-1 at rest), 6×4×3 k-points, 500 eV, 6.2 min on 16 CPU threads (Intel(R) Xeon(R) Processor @ 2.50GHz)
